# Local structure and the atoms' vibrations: SrVPo3, polymorph S52

The nominal charges in SrVPo3 are Sr +2, V +4 and Po -2.

Local structure and the atoms' vibrations of polymorph S52: near contacts, from PET-MAD's harmonic phonons
| Pair | Contacts in the primitive cell | Mean length (Å) | Static variance (Å²) | Thermal σ² at 20 K (Å²) | At 300 K | Range of lengths (Å) | Range of σ² at 300 K |
| --- | --- | --- | --- | --- | --- | --- | --- |
| V–V from 2.25 Å | 3 | 2.398 | 0.0154 | 0.0046 | 0.0208 | 2.254 to 2.557 | 0.0085 to 0.0378 |
| V–V from 2.76 Å | 3 | 2.823 | 0.0045 | 0.0040 | 0.0146 | 2.760 to 2.916 | 0.0131 to 0.0171 |
| V–Po | 22 | 2.808 | 0.0099 | 0.0025 | 0.0086 | 2.664 to 3.041 | 0.0046 to 0.0244 |
| Sr–Po | 27 | 3.567 | 0.0528 | 0.0036 | 0.0224 | 3.290 to 4.263 | 0.0105 to 0.0413 |
| Po–Po | 3 | 3.243 | 0.0076 | 0.0023 | 0.0146 | 3.138 to 3.351 | 0.0102 to 0.0170 |

The atoms' vibrations in S52, where β is the reduced partition function ratio for a nominal isotope one unit heavier than the element's mean mass
| Element | Kinetic energy at 300 K (meV) | Mean force constant (N/m) | 1000 ln β per mass unit at 300 K | At 600 K |
| --- | --- | --- | --- | --- |
| V | 41.70 | 120 | 2.17 | 0.55 |
| Sr | 39.40 | 44 | 0.27 | 0.07 |
| Po | 39.22 | 73 | not calculated | not calculated |

Limits and warnings
The motion is harmonic, so the peaks are symmetric. These values have no error bar of their own. In a shaken cell the potential's harmonic forces are 0.72 times r²SCAN+rVV10's (with 2 of the cell's spins up and 2 down, and U = 2.20 eV on V, from the calculation of U), and σ² goes as the inverse square root of that ratio when cold and as its inverse when hot.
For these phonons DFT's structure of S52 was relaxed afresh in PET-MAD, which changed it by 0.1% in volume and up to 0.33 Å in an atom's place. The phonons are those of the result, which can differ from the search's structure too.
With the force constants interpolated between the supercell's own wave vectors, S52 has imaginary modes down to 0.08i THz, which are left out of any sum that meets them. At q = (0, 0, 1/3) in the conventional cell's reciprocal axes, interpolation gives 0.08i THz, and a supercell that holds that wave vector gives 0.16 THz. So that mode is an artefact of the interpolation.
The potential has no spins, so magnetic order, its heat capacity and its coupling to the lattice are left out.
In S52 41% of the rms force at 300 K isn't harmonic, so its values at that temperature and above are rough.
No separate long-range electric term is added to the phonons, so the splitting of longitudinal from transverse optical modes is missing at Γ and rough near it.
No neutron scattering length is tabulated for Po in pymatgen, so no G(r) is given for neutrons.

Potential
The potential here is PET-MAD (pet-mad-s v1.6.0), an open one that learned r²SCAN and covers these elements. It has no spin–orbit coupling, and no bar covers that. Po is given a mass of 208.98, and the heat and damage of radioactive decay are left out.

Wall time and hardware
The phonons and the pair distributions, in PET-MAD, for S52 (20 atoms in the cell): 248 s on 60 CPU cores, of which the potential used 32.
